# Phonons of F1-1 in DFT: Nb2V6SnO21

Calculated with VASP (r²SCAN+rVV10) and phonopy.

## The displacements

| Run | Atom | Displacement (Å) | Energy above the undisplaced cell (meV) | Restoring force over displacement (eV/Å²) | Electronic steps |
| --- | --- | --- | --- | --- | --- |
| 1 | O 1 | 0.0200 −0.0000 −0.0000 | 7.27 | 37.247 | 31 |
| 2 | O 1 | 0.0035 0.0197 −0.0000 | 1.51 | 7.706 | 31 |
| 3 | O 1 | 0.0040 0.0045 0.0191 | 1.00 | 5.606 | 31 |
| 4 | O 2 | 0.0200 −0.0000 −0.0000 | 1.62 | 8.006 | 31 |
| 5 | O 2 | 0.0035 0.0197 −0.0000 | 2.47 | 12.218 | 31 |
| 6 | O 2 | 0.0040 0.0045 0.0191 | 3.58 | 18.178 | 31 |
| 7 | O 3 | 0.0200 −0.0000 −0.0000 | 4.97 | 25.106 | 31 |
| 8 | O 3 | 0.0035 0.0197 −0.0000 | 3.37 | 17.355 | 31 |
| 9 | O 3 | 0.0040 0.0045 0.0191 | 1.88 | 9.540 | 31 |
| 10 | O 4 | 0.0200 −0.0000 −0.0000 | 1.41 | 7.345 | 31 |
| 11 | O 4 | 0.0035 0.0197 −0.0000 | 2.53 | 13.289 | 31 |
| 12 | O 4 | 0.0040 0.0045 0.0191 | 6.14 | 30.378 | 31 |
| 13 | O 5 | 0.0200 −0.0000 −0.0000 | 1.84 | 8.806 | 31 |
| 14 | O 5 | 0.0035 0.0197 −0.0000 | 2.65 | 13.118 | 31 |
| 15 | O 5 | 0.0040 0.0045 0.0191 | 3.60 | 17.496 | 31 |
| 16 | O 9 | 0.0200 −0.0000 −0.0000 | 1.83 | 9.264 | 31 |
| 17 | O 9 | 0.0035 0.0197 −0.0000 | 4.88 | 24.630 | 31 |
| 18 | O 9 | 0.0040 0.0045 0.0191 | 1.66 | 8.333 | 31 |
| 19 | O 10 | 0.0200 −0.0000 −0.0000 | 1.87 | 9.297 | 31 |
| 20 | O 10 | 0.0035 0.0197 −0.0000 | 5.26 | 26.882 | 31 |
| 21 | O 10 | 0.0040 0.0045 0.0191 | 1.94 | 9.641 | 31 |
| 22 | O 12 | 0.0200 −0.0000 −0.0000 | 3.62 | 18.132 | 31 |
| 23 | O 12 | 0.0035 0.0197 −0.0000 | 2.89 | 13.924 | 31 |
| 24 | O 12 | 0.0040 0.0045 0.0191 | 2.42 | 11.438 | 31 |
| 25 | O 15 | 0.0200 −0.0000 −0.0000 | 8.14 | 41.419 | 31 |
| 26 | O 15 | 0.0035 0.0197 −0.0000 | 1.49 | 7.164 | 31 |
| 27 | O 15 | 0.0040 0.0045 0.0191 | 1.24 | 5.995 | 31 |
| 28 | O 16 | 0.0200 −0.0000 −0.0000 | 1.70 | 8.811 | 31 |
| 29 | O 16 | 0.0035 0.0197 −0.0000 | 1.93 | 9.911 | 31 |
| 30 | O 16 | 0.0040 0.0045 0.0191 | 3.34 | 16.514 | 31 |
| 31 | O 17 | 0.0200 −0.0000 −0.0000 | 4.59 | 23.208 | 31 |
| 32 | O 17 | 0.0035 0.0197 −0.0000 | 2.63 | 12.914 | 32 |
| 33 | O 17 | 0.0040 0.0045 0.0191 | 1.98 | 10.346 | 31 |
| 34 | O 18 | 0.0200 −0.0000 −0.0000 | 1.33 | 6.253 | 31 |
| 35 | O 18 | 0.0035 0.0197 −0.0000 | 2.03 | 10.554 | 31 |
| 36 | O 18 | 0.0040 0.0045 0.0191 | 6.07 | 30.513 | 30 |
| 37 | O 19 | 0.0200 −0.0000 −0.0000 | 2.13 | 10.457 | 31 |
| 38 | O 19 | 0.0035 0.0197 −0.0000 | 2.55 | 12.010 | 31 |
| 39 | O 19 | 0.0040 0.0045 0.0191 | 3.86 | 18.857 | 31 |
| 40 | O 20 | 0.0200 −0.0000 −0.0000 | 1.59 | 7.585 | 33 |
| 41 | O 20 | 0.0035 0.0197 −0.0000 | 2.05 | 10.171 | 31 |
| 42 | O 20 | 0.0040 0.0045 0.0191 | 4.35 | 21.383 | 31 |
| 43 | O 21 | 0.0200 −0.0000 −0.0000 | 6.85 | 33.396 | 31 |
| 44 | O 21 | 0.0035 0.0197 −0.0000 | 1.45 | 6.960 | 31 |
| 45 | O 21 | 0.0040 0.0045 0.0191 | 1.32 | 6.336 | 31 |
| 46 | O 22 | 0.0200 −0.0000 −0.0000 | 5.94 | 30.088 | 31 |
| 47 | O 22 | 0.0035 0.0197 −0.0000 | 1.04 | 5.711 | 31 |
| 48 | O 22 | 0.0040 0.0045 0.0191 | 1.32 | 5.431 | 31 |
| 49 | O 23 | 0.0200 −0.0000 −0.0000 | 1.85 | 9.370 | 32 |
| 50 | O 23 | 0.0035 0.0197 −0.0000 | 5.03 | 25.588 | 31 |
| 51 | O 23 | 0.0040 0.0045 0.0191 | 1.96 | 9.669 | 32 |
| 52 | O 25 | 0.0200 −0.0000 −0.0000 | 1.59 | 8.325 | 31 |
| 53 | O 25 | 0.0035 0.0197 −0.0000 | 2.75 | 13.786 | 31 |
| 54 | O 25 | 0.0040 0.0045 0.0191 | 3.58 | 17.253 | 31 |
| 55 | O 26 | 0.0200 −0.0000 −0.0000 | 3.76 | 19.432 | 31 |
| 56 | O 26 | 0.0035 0.0197 −0.0000 | 2.97 | 15.071 | 31 |
| 57 | O 26 | 0.0040 0.0045 0.0191 | 2.29 | 10.913 | 31 |
| 58 | O 27 | 0.0200 −0.0000 −0.0000 | 3.94 | 19.358 | 31 |
| 59 | O 27 | 0.0035 0.0197 −0.0000 | 4.63 | 22.858 | 31 |
| 60 | O 27 | 0.0040 0.0045 0.0191 | 2.34 | 11.174 | 31 |
| 61 | O 28 | 0.0200 −0.0000 −0.0000 | 1.28 | 6.729 | 31 |
| 62 | O 28 | 0.0035 0.0197 −0.0000 | 1.91 | 9.760 | 31 |
| 63 | O 28 | 0.0040 0.0045 0.0191 | 6.90 | 34.743 | 31 |
| 64 | V 43 | 0.0200 −0.0000 −0.0000 | 5.63 | 28.111 | 31 |
| 65 | V 43 | 0.0035 0.0197 −0.0000 | 5.88 | 29.747 | 31 |
| 66 | V 43 | 0.0040 0.0045 0.0191 | 8.18 | 40.084 | 33 |
| 67 | V 44 | 0.0200 −0.0000 −0.0000 | 8.78 | 45.493 | 31 |
| 68 | V 44 | 0.0035 0.0197 −0.0000 | 6.20 | 30.944 | 31 |
| 69 | V 44 | 0.0040 0.0045 0.0191 | 4.57 | 23.202 | 31 |
| 70 | V 47 | 0.0200 −0.0000 −0.0000 | 6.34 | 31.068 | 31 |
| 71 | V 47 | 0.0035 0.0197 −0.0000 | 4.70 | 23.847 | 30 |
| 72 | V 47 | 0.0040 0.0045 0.0191 | 4.50 | 22.743 | 31 |
| 73 | V 48 | 0.0200 −0.0000 −0.0000 | 7.69 | 37.944 | 31 |
| 74 | V 48 | 0.0035 0.0197 −0.0000 | 3.61 | 17.870 | 32 |
| 75 | V 48 | 0.0040 0.0045 0.0191 | 3.62 | 18.532 | 33 |
| 76 | V 49 | 0.0200 −0.0000 −0.0000 | 8.76 | 44.887 | 31 |
| 77 | V 49 | 0.0035 0.0197 −0.0000 | 6.42 | 31.729 | 31 |
| 78 | V 49 | 0.0040 0.0045 0.0191 | 5.34 | 26.563 | 31 |
| 79 | V 50 | 0.0200 −0.0000 −0.0000 | 9.39 | 45.816 | 32 |
| 80 | V 50 | 0.0035 0.0197 −0.0000 | 6.36 | 32.100 | 31 |
| 81 | V 50 | 0.0040 0.0045 0.0191 | 5.57 | 27.794 | 31 |
| 82 | Nb 55 | 0.0200 −0.0000 −0.0000 | 5.21 | 25.931 | 31 |
| 83 | Nb 55 | 0.0035 0.0197 −0.0000 | 6.22 | 31.397 | 31 |
| 84 | Nb 55 | 0.0040 0.0045 0.0191 | 7.08 | 35.922 | 31 |
| 85 | Nb 56 | 0.0200 −0.0000 −0.0000 | 4.75 | 22.887 | 31 |
| 86 | Nb 56 | 0.0035 0.0197 −0.0000 | 6.05 | 28.490 | 31 |
| 87 | Nb 56 | 0.0040 0.0045 0.0191 | 6.99 | 34.585 | 30 |
| 88 | Sn 59 | 0.0200 −0.0000 −0.0000 | 5.12 | 25.724 | 31 |
| 89 | Sn 59 | 0.0035 0.0197 −0.0000 | 5.81 | 28.995 | 31 |
| 90 | Sn 59 | 0.0040 0.0045 0.0191 | 4.46 | 22.379 | 31 |
| 91 | Sn 60 | 0.0200 −0.0000 −0.0000 | 5.26 | 26.351 | 31 |
| 92 | Sn 60 | 0.0035 0.0197 −0.0000 | 6.17 | 30.873 | 31 |
| 93 | Sn 60 | 0.0040 0.0045 0.0191 | 4.19 | 20.991 | 31 |
| 94 | O 1 | −0.0200 0.0000 0.0000 | 7.06 | 34.446 | 31 |
| 95 | O 1 | −0.0035 −0.0197 0.0000 | 1.56 | 7.641 | 31 |
| 96 | O 1 | −0.0040 −0.0045 −0.0191 | 1.26 | 5.712 | 31 |
| 97 | O 2 | −0.0200 0.0000 0.0000 | 1.59 | 8.018 | 31 |
| 98 | O 2 | −0.0035 −0.0197 0.0000 | 2.51 | 12.667 | 31 |
| 99 | O 2 | −0.0040 −0.0045 −0.0191 | 3.84 | 18.972 | 31 |
| 100 | O 3 | −0.0200 0.0000 0.0000 | 5.03 | 24.965 | 31 |
| 101 | O 3 | −0.0035 −0.0197 0.0000 | 3.42 | 16.586 | 31 |
| 102 | O 3 | −0.0040 −0.0045 −0.0191 | 1.92 | 9.437 | 31 |
| 103 | O 4 | −0.0200 0.0000 0.0000 | 1.56 | 7.486 | 32 |
| 104 | O 4 | −0.0035 −0.0197 0.0000 | 2.81 | 13.333 | 31 |
| 105 | O 4 | −0.0040 −0.0045 −0.0191 | 6.46 | 32.603 | 31 |
| 106 | O 5 | −0.0200 0.0000 0.0000 | 1.69 | 8.821 | 31 |
| 107 | O 5 | −0.0035 −0.0197 0.0000 | 2.54 | 12.824 | 31 |
| 108 | O 5 | −0.0040 −0.0045 −0.0191 | 3.41 | 17.640 | 31 |
| 109 | O 9 | −0.0200 0.0000 0.0000 | 1.87 | 9.256 | 31 |
| 110 | O 9 | −0.0035 −0.0197 0.0000 | 5.16 | 25.621 | 31 |
| 111 | O 9 | −0.0040 −0.0045 −0.0191 | 1.64 | 8.135 | 31 |
| 112 | O 10 | −0.0200 0.0000 0.0000 | 1.87 | 9.348 | 32 |
| 113 | O 10 | −0.0035 −0.0197 0.0000 | 5.06 | 24.758 | 31 |
| 114 | O 10 | −0.0040 −0.0045 −0.0191 | 1.93 | 9.704 | 31 |
| 115 | O 12 | −0.0200 0.0000 0.0000 | 3.36 | 16.772 | 31 |
| 116 | O 12 | −0.0035 −0.0197 0.0000 | 2.61 | 13.513 | 31 |
| 117 | O 12 | −0.0040 −0.0045 −0.0191 | 2.13 | 11.301 | 31 |
| 118 | O 15 | −0.0200 0.0000 0.0000 | 7.66 | 37.643 | 31 |
| 119 | O 15 | −0.0035 −0.0197 0.0000 | 1.39 | 7.272 | 31 |
| 120 | O 15 | −0.0040 −0.0045 −0.0191 | 1.19 | 6.124 | 31 |
| 121 | O 16 | −0.0200 0.0000 0.0000 | 1.82 | 8.830 | 31 |
| 122 | O 16 | −0.0035 −0.0197 0.0000 | 2.08 | 10.130 | 31 |
| 123 | O 16 | −0.0040 −0.0045 −0.0191 | 3.41 | 17.253 | 31 |
| 124 | O 17 | −0.0200 0.0000 0.0000 | 5.09 | 25.222 | 31 |
| 125 | O 17 | −0.0035 −0.0197 0.0000 | 2.49 | 12.735 | 33 |
| 126 | O 17 | −0.0040 −0.0045 −0.0191 | 2.14 | 10.268 | 31 |
| 127 | O 18 | −0.0200 0.0000 0.0000 | 1.20 | 6.364 | 31 |
| 128 | O 18 | −0.0035 −0.0197 0.0000 | 2.19 | 10.529 | 31 |
| 129 | O 18 | −0.0040 −0.0045 −0.0191 | 6.39 | 31.730 | 31 |
| 130 | O 19 | −0.0200 0.0000 0.0000 | 2.05 | 10.431 | 31 |
| 131 | O 19 | −0.0035 −0.0197 0.0000 | 2.16 | 11.536 | 31 |
| 132 | O 19 | −0.0040 −0.0045 −0.0191 | 3.57 | 18.277 | 31 |
| 133 | O 20 | −0.0200 0.0000 0.0000 | 1.47 | 7.665 | 31 |
| 134 | O 20 | −0.0035 −0.0197 0.0000 | 1.96 | 9.864 | 31 |
| 135 | O 20 | −0.0040 −0.0045 −0.0191 | 3.97 | 20.248 | 31 |
| 136 | O 21 | −0.0200 0.0000 0.0000 | 7.16 | 36.645 | 31 |
| 137 | O 21 | −0.0035 −0.0197 0.0000 | 1.31 | 6.871 | 31 |
| 138 | O 21 | −0.0040 −0.0045 −0.0191 | 1.20 | 6.258 | 31 |
| 139 | O 22 | −0.0200 0.0000 0.0000 | 6.65 | 32.876 | 31 |
| 140 | O 22 | −0.0035 −0.0197 0.0000 | 1.26 | 5.813 | 31 |
| 141 | O 22 | −0.0040 −0.0045 −0.0191 | 0.86 | 5.478 | 31 |
| 142 | O 23 | −0.0200 0.0000 0.0000 | 1.91 | 9.422 | 31 |
| 143 | O 23 | −0.0035 −0.0197 0.0000 | 5.52 | 27.157 | 31 |
| 144 | O 23 | −0.0040 −0.0045 −0.0191 | 1.88 | 9.545 | 31 |
| 145 | O 25 | −0.0200 0.0000 0.0000 | 1.75 | 8.338 | 31 |
| 146 | O 25 | −0.0035 −0.0197 0.0000 | 2.84 | 14.145 | 31 |
| 147 | O 25 | −0.0040 −0.0045 −0.0191 | 3.31 | 17.222 | 31 |
| 148 | O 26 | −0.0200 0.0000 0.0000 | 3.82 | 18.451 | 31 |
| 149 | O 26 | −0.0035 −0.0197 0.0000 | 3.14 | 15.426 | 32 |
| 150 | O 26 | −0.0040 −0.0045 −0.0191 | 2.08 | 10.899 | 31 |
| 151 | O 27 | −0.0200 0.0000 0.0000 | 3.96 | 20.160 | 31 |
| 152 | O 27 | −0.0035 −0.0197 0.0000 | 4.27 | 21.691 | 31 |
| 153 | O 27 | −0.0040 −0.0045 −0.0191 | 2.13 | 11.136 | 31 |
| 154 | O 28 | −0.0200 0.0000 0.0000 | 1.38 | 6.534 | 31 |
| 155 | O 28 | −0.0035 −0.0197 0.0000 | 2.02 | 9.866 | 31 |
| 156 | O 28 | −0.0040 −0.0045 −0.0191 | 6.70 | 33.306 | 31 |
| 157 | V 43 | −0.0200 0.0000 0.0000 | 5.27 | 26.476 | 31 |
| 158 | V 43 | −0.0035 −0.0197 0.0000 | 5.97 | 29.451 | 32 |
| 159 | V 43 | −0.0040 −0.0045 −0.0191 | 8.39 | 42.824 | 31 |
| 160 | V 44 | −0.0200 0.0000 0.0000 | 8.68 | 41.834 | 31 |
| 161 | V 44 | −0.0035 −0.0197 0.0000 | 6.45 | 32.451 | 31 |
| 162 | V 44 | −0.0040 −0.0045 −0.0191 | 5.08 | 25.069 | 32 |
| 163 | V 47 | −0.0200 0.0000 0.0000 | 5.54 | 28.393 | 31 |
| 164 | V 47 | −0.0035 −0.0197 0.0000 | 4.80 | 23.645 | 31 |
| 165 | V 47 | −0.0040 −0.0045 −0.0191 | 4.56 | 22.611 | 30 |
| 166 | V 48 | −0.0200 0.0000 0.0000 | 6.81 | 34.511 | 32 |
| 167 | V 48 | −0.0035 −0.0197 0.0000 | 3.57 | 17.998 | 31 |
| 168 | V 48 | −0.0040 −0.0045 −0.0191 | 3.81 | 18.611 | 31 |
| 169 | V 49 | −0.0200 0.0000 0.0000 | 8.42 | 40.999 | 31 |
| 170 | V 49 | −0.0035 −0.0197 0.0000 | 6.87 | 34.796 | 31 |
| 171 | V 49 | −0.0040 −0.0045 −0.0191 | 5.34 | 26.953 | 31 |
| 172 | V 50 | −0.0200 0.0000 0.0000 | 9.79 | 50.228 | 31 |
| 173 | V 50 | −0.0035 −0.0197 0.0000 | 5.95 | 29.533 | 31 |
| 174 | V 50 | −0.0040 −0.0045 −0.0191 | 5.45 | 27.347 | 31 |
| 175 | Nb 55 | −0.0200 0.0000 0.0000 | 4.96 | 24.896 | 31 |
| 176 | Nb 55 | −0.0035 −0.0197 0.0000 | 6.34 | 31.493 | 32 |
| 177 | Nb 55 | −0.0040 −0.0045 −0.0191 | 7.74 | 38.228 | 31 |
| 178 | Nb 56 | −0.0200 0.0000 0.0000 | 4.66 | 24.159 | 31 |
| 179 | Nb 56 | −0.0035 −0.0197 0.0000 | 5.33 | 28.438 | 32 |
| 180 | Nb 56 | −0.0040 −0.0045 −0.0191 | 6.45 | 32.606 | 31 |
| 181 | Sn 59 | −0.0200 0.0000 0.0000 | 5.12 | 25.723 | 32 |
| 182 | Sn 59 | −0.0035 −0.0197 0.0000 | 5.81 | 28.995 | 31 |
| 183 | Sn 59 | −0.0040 −0.0045 −0.0191 | 4.46 | 22.377 | 31 |
| 184 | Sn 60 | −0.0200 0.0000 0.0000 | 5.26 | 26.350 | 31 |
| 185 | Sn 60 | −0.0035 −0.0197 0.0000 | 6.17 | 30.876 | 32 |
| 186 | Sn 60 | −0.0040 −0.0045 −0.0191 | 4.19 | 20.988 | 31 |

## The run that the report quotes

```
DAV:  25    -0.738273587676E+03    0.22507E-04   -0.10285E-03 18760   0.208E-01    0.216E-01
DAV:  26    -0.738273611158E+03   -0.23482E-04   -0.43069E-04 19000   0.153E-01    0.102E-01
DAV:  27    -0.738273621856E+03   -0.10698E-04   -0.18488E-04 15136   0.810E-02    0.223E-02
DAV:  28    -0.738273634227E+03   -0.12371E-04   -0.81962E-05 14612   0.567E-02    0.318E-02
DAV:  29    -0.738273633331E+03    0.89544E-06   -0.39021E-05  9968   0.365E-02    0.173E-02
DAV:  30    -0.738273633641E+03   -0.31021E-06   -0.18253E-05  8928   0.256E-02    0.114E-02
DAV:  31    -0.738273633540E+03    0.10175E-06   -0.99583E-06  8192   0.198E-02
   1 F= -.73827363E+03 E0= -.73827363E+03  d E =-.157893E-12  mag=     4.0000
```

```
  FREE ENERGIE OF THE ION-ELECTRON SYSTEM (eV)
  ---------------------------------------------------
  free  energy   TOTEN  =      -738.27363354 eV

  energy  without entropy=     -738.27363354  energy(sigma->0) =     -738.27363354
 POSITION                                       TOTAL-FORCE (eV/Angst)
 -----------------------------------------------------------------------------------
      7.89546      3.17583      0.71346         0.005970      0.000409      0.006391
      8.77191      4.06064      9.22615        -0.068476      0.022516     -0.039337
      1.83118      0.86281      0.31635         0.002795      0.001769     -0.000172
      4.45522      5.07572      8.86363         0.016558      0.010306      0.004735
      6.49981      1.11040      1.51430        -0.003116     -0.002496     -0.001270
      2.18295      7.04704      1.06950        -0.000100      0.001995     -0.007035
      3.05940      7.93185      9.58219        -0.008310      0.001590     -0.003839
      9.12368     10.24487      9.97930        -0.003137     -0.002923     -0.000310
      3.04048      4.28072      0.50442         0.001949      0.003520     -0.000865
      4.78549      5.79117      6.32341         0.014523      0.000396      0.000546
      4.45506      9.99728      8.78135         0.003060     -0.000847      0.004525
      3.32007      3.45493      7.13090         0.084679     -0.013607     -0.003695
      7.63479      7.65275      3.16475         0.000588      0.006457      0.005161
      6.49964      6.03195      1.43202        -0.003325     -0.006651      0.001584
      6.90132      4.85093      7.57244        -0.709599      0.177469      0.051403
      5.79625      3.20842      5.79128         0.012942      0.005386      0.014065
      8.10445      2.38903      7.15240         0.007617      0.042628      0.017464
      8.60848      4.30141      5.60573        -0.049278      0.010140      0.028579
      5.61001      2.75446      8.25883         0.017134     -0.000080     -0.000472
      8.39612      8.77766      7.89785        -0.005938      0.012079     -0.004126
      7.11711      7.12008      6.09575        -0.014657     -0.004211     -0.003629
      6.00751      9.65701      6.56719         0.012903      0.002833     -0.014478
      9.25013      6.04746      7.41615        -0.113177     -0.070683     -0.034829
      1.70474      5.06021      2.87950        -0.002290     -0.009257      0.002455
      8.48001      9.27844      5.37560        -0.005979      0.019758     -0.007072
      7.31539      2.65864      3.69361         0.002945      0.002088     -0.007112
      6.78779      9.17759     10.04702        -0.000015     -0.002608     -0.003599
      5.50964      7.55474      8.09002         0.007395     -0.003381     -0.003767
      3.83775      3.98760      4.19990         0.010884      0.001826      0.000634
      2.55875      2.33001      2.39780         0.003127     -0.000097      0.005600
      4.94735      1.45067      3.72846        -0.007002     -0.002918      0.014927
      5.44522      3.55294      2.20563        -0.004084      0.000045      0.010508
      2.47486      1.82924      4.92005        -0.004069     -0.001487      0.007773
      5.15861      7.89926      4.50437        -0.002352     -0.002619      0.000759
      4.05355      6.25675      2.72322         0.002118      0.002880      0.000496
      2.85042      8.71865      3.14325        -0.003959      0.006825     -0.004252
      6.16937      5.31651      3.97224        -0.000892     -0.007613      0.003150
      7.91438      6.82696      9.79124        -0.006745     -0.008190      0.000233
      5.34485      8.35322      2.03682         0.002502      0.008715      0.000659
      4.16707      1.93009      0.24863        -0.002126      0.003894     -0.001073
      3.63948      8.44904      6.60204         0.007625      0.006983      0.010093
      2.34639      6.80627      4.68992         0.005845     -0.011112     -0.027879
      6.14066      6.82342      2.80673        -0.004228      0.007203     -0.006022
      8.72344      8.38866      9.59681         0.016624     -0.001804      0.001049
      2.23142      2.71902      0.69884        -0.016816      0.001020     -0.008912
      4.81421      4.28426      7.48892        -0.184217     -0.059564     -0.024974
      6.54396      1.80427      6.83807        -0.052733     -0.034973     -0.015167
      4.48209     10.22771      6.81436         0.001925      0.027247      0.009479
      5.48211      7.34768      6.19958        -0.005720      0.009713     -0.007326
      8.45417      4.49359      7.47726         0.999943     -0.076699     -0.034673
      4.41091      9.30341      3.45758         0.008914     -0.006811     -0.002270
      6.47277      0.87997      3.48129         0.010788     -0.001675     -0.006002
      2.48069      6.61413      2.81842         0.004644      0.001044      0.013884
      5.47275      3.76000      4.09607        -0.010780      0.005491     -0.013144
      5.14422      8.28467      9.68199        -0.007088      0.006992      0.012507
      1.75618      3.49863      4.05404        -0.000206     -0.012080      0.006214
      9.19869      7.60905      6.24161         0.020714     -0.061500      0.061129
      5.81065      2.82301      0.61366         0.016595     -0.008104     -0.008951
      0.00000      0.00000      0.00000         0.001086      0.007407     -0.007895
      3.62054     -0.00869     -0.00538        -0.003981     -0.004633      0.008146
 -----------------------------------------------------------------------------------
    total drift:                               -0.005778      0.000964      0.000720
```

## Frequencies at the wave vectors that the supercell holds, in THz

Further known sources of error: the phonons' missing dipole–dipole term.
